# Thermal expansion and heat capacity: SrCoCu3O4, polymorph S134

The nominal charges in SrCoCu3O4 are Sr +2, Co +3, Cu +1 and O -2.

Thermal expansion and heat capacity of polymorph S134, from harmonic phonons in the learned potential
| At 300 K | Value | Error bar | The bar covers |
| --- | --- | --- | --- |
| Volume expansion, first order (10⁻⁶/K) | −16.2 | ±22.0 | supercell, mesh and strain; the two theories; the potential against DFT |
| Volume expansion, quasi-harmonic over volume (10⁻⁶/K) | −0.8 | ±15.4 | the two theories; the potential against DFT |
| Grüneisen parameter, αBV/Cv | −0.27 | ±0.37 | supercell, mesh and strain; the two theories; the potential against DFT |
| Cp (J/(K mol of atoms)) | 20.57 | ±0.11 | supercell, mesh and strain; the expansion's bar |
| Vibrational entropy (J/(K mol of atoms)) | 27.46 | ±0.12 | supercell, mesh and strain; the potential against DFT |
| Static bulk modulus (GPa) | 38.6 | ±5.3 | supercell, mesh and strain; the potential against DFT |
| Bulk modulus, quasi-harmonic over volume (GPa) | 63.5 | ±0.6 | the potential against DFT |
| Cp (J/(g K)) | 0.462 | ±0.003 | supercell, mesh and strain; the expansion's bar |
| Debye temperature of the hot limit, from the mean square frequency (K) | 665 | not calculated | nothing |

Linear expansion of S134 at 300 K, to first order (10⁻⁶/K)
| Run | Along a | Along b | Along c | Least principal value | Middle | Greatest |
| --- | --- | --- | --- | --- | --- | --- |
| Main | −22.2 | 10.3 | −5.1 | −23.2 | −22.2 | 29.2 |
| Repeated with other settings | −4.1 | 5.6 | −2.4 | −10.4 | −4.1 | 14.1 |

Against temperature
| T (K) | Volume expansion, first order (10⁻⁶/K) | Volume expansion, quasi-harmonic over volume (10⁻⁶/K) | Cp, first order (J/(g K)) | Bulk modulus, quasi-harmonic over volume (GPa) |
| --- | --- | --- | --- | --- |
| 100 | −22.0 | −9.6 | 0.261 | 50.2 |
| 200 | −19.3 | −4.1 | 0.391 | 56.9 |
| 300 | −16.2 | −0.8 | 0.462 | 63.5 |
| 400 | −14.3 | 0.7 | 0.499 | 70.0 |
| 600 | −12.5 | 1.4 | 0.534 | 82.9 |
| 900 | −11.6 | 1.3 | 0.553 | 102.1 |

Sources of the error bar on the first-order volume expansion of S134, added in quadrature
| Source | Arithmetic | Change (10⁻⁶/K) |
| --- | --- | --- |
| supercell, mesh and strain | −0.51 − −16.16 | 15.65 |
| the two theories | −0.77 − −16.16 | 15.39 |
| the potential against DFT | −16.16 × (1.01²/0.98 − 1) | −0.66 |

Limits and warnings
No bar covers anharmonicity beyond the quasi-harmonic level or the functional's error. The test against DFT enters only as overall ratios of the forces in a fixed cell, and strains nothing, so the potential's error can be far over these bars, most of all in the bulk modulus.
Even at 100 K the two routes give −22.0 and −9.6 × 10⁻⁶/K for S134, so their difference may be partly numerical.
The potential has no spins, so magnetic order, its heat capacity and its coupling to the lattice are left out.
In S134 43% of the rms force at 600 K isn't harmonic, so its values at that temperature and above are rough.
For Sr in S134 43% of the rms force isn't harmonic at 300 K, so that element's motion is rough from there.
No separate long-range electric term is added to the phonons, so the splitting of longitudinal from transverse optical modes is missing at Γ and rough near it.
Values above room temperature assume that the phase survives.

Wall time and hardware
The relaxation and the phonons at rest, under strain and at each volume, with their tests, in the learned potential, for S134 (36 atoms in the cell): 174 s on one H100 and 20 CPU cores, both shared with up to five other calculations.


The route over volume fits a parabola to the phonons' free energy and entropy. On the same volumes, other polynomials give:
| T (K) | Fit | Volume expansion (10⁻⁶/K) | Bulk modulus (GPa) |
| --- | --- | --- | --- |
| 300 | Parabola, as above | −0.8 | 63.5 |
| 300 | Cubic | −2.2 | 95.2 |
| 300 | Quartic | −1.5 | 101.8 |
| 900 | Parabola, as above | 1.3 | 102.1 |
| 900 | Cubic | 0.2 | 195.2 |
| 900 | Quartic | 0.3 | 221.1 |


The quasi-harmonic bulk modulus rises on warming here, which is suspect. The scan over volume keeps the shape of least static
  energy at each volume, and not that of least free energy. In another structure, where that was tested by freeing all six
  strains, it had left the expansion above 300 K too low. So the quasi-harmonic values are rough, most of all when hot.